# Searches of neighbouring compositions: BaMgZnCd2O5

DFT here is VASP in r²SCAN+rVV10. “The potential” is a learned interatomic potential.

BaMgZn2Cd3O7, as DFT relaxed it:
P1; a 3.444, b 4.619, c 23.710, α 89.9, β 85.8, γ 90.0
Ba 0.155 0.815 0.346
Ba 0.775 0.328 0.100
Mg 0.487 0.303 0.677
Mg 0.965 0.807 0.720
Zn 0.089 0.801 0.479
Zn 0.612 0.300 0.431
Zn 0.525 0.801 0.598
Zn 0.047 0.303 0.555
Cd 0.231 0.827 0.191
Cd 0.699 0.325 0.256
Cd 0.322 0.829 0.007
Cd 0.855 0.330 0.943
Cd 0.922 0.328 0.807
Cd 0.391 0.830 0.869
O 0.654 0.342 0.348
O 0.230 0.328 0.193
O 0.323 0.329 0.008
O 0.700 0.827 0.253
O 0.609 0.856 0.437
O 0.092 0.360 0.472
O 0.270 0.829 0.099
O 0.924 0.833 0.804
O 0.485 0.862 0.681
O 0.044 0.863 0.560
O 0.968 0.360 0.715
O 0.390 0.330 0.871
O 0.855 0.830 0.942
O 0.527 0.361 0.595
Ba has 8 O at 2.77–2.98 Å; Mg has 4 O at 1.96–2.07 Å; Zn has 4 O at 1.94–2.06 Å; Cd has 5 or 6 O at 2.18–2.44 Å.

The relaxation of BaMgZn2Cd3O7 on the coarser k-mesh, printed by the script:
step   energy/eV  volume/Å³  force/(eV/Å)  pressure/GPa  cycles
   1  -347.23066      374.7         0.207         0.684      11
   2  -347.24799    376.234        0.0227         0.049      14

VASP's OSZICAR for BaMgZn2Cd3O7, on the final 7×5×1 k-mesh:
       N       E                     dE             d eps       ncg     rms          rms(c)
DAV:   1    -0.347355109306E+03   -0.34736E+03   -0.65025E+00  8304   0.223E+01    0.404E+00
DAV:   2    -0.347273092113E+03    0.82017E-01   -0.52977E-01  8348   0.154E+01    0.134E+00
DAV:   3    -0.347272118577E+03    0.97354E-03   -0.10524E-01  9112   0.418E+00    0.564E-01
DAV:   4    -0.347271902057E+03    0.21652E-03   -0.17258E-02  9216   0.263E+00    0.194E-01
DAV:   5    -0.347271901857E+03    0.20003E-06   -0.30704E-03  9288   0.682E-01    0.858E-02
DAV:   6    -0.347271892614E+03    0.92434E-05   -0.61059E-04  8792   0.376E-01    0.325E-02
DAV:   7    -0.347271883829E+03    0.87848E-05   -0.12620E-04  7904   0.167E-01    0.181E-02
DAV:   8    -0.347271870991E+03    0.12838E-04   -0.14321E-05  4768   0.773E-02    0.731E-03
DAV:   9    -0.347271866005E+03    0.49859E-05   -0.68108E-06  4192   0.371E-02
   1 F= -.34727187E+03 E0= -.34727187E+03  d E =-.322451E-16

BaMgZnCd3O6, as DFT relaxed it:
P1; a 3.468, b 4.560, c 20.863, α 90.0, β 90.0, γ 90.0
Ba 0.200 0.020 0.525
Ba 0.697 0.513 0.245
Mg 0.198 0.532 0.763
Mg 0.699 0.029 0.813
Zn 0.201 0.032 0.676
Zn 0.701 0.532 0.622
Cd 0.197 0.012 0.982
Cd 0.697 0.513 0.912
Cd 0.198 0.013 0.349
Cd 0.197 0.012 0.139
Cd 0.697 0.512 0.066
Cd 0.698 0.514 0.422
O 0.198 0.986 0.769
O 0.700 0.990 0.629
O 0.697 0.010 0.909
O 0.197 0.512 0.984
O 0.699 0.489 0.807
O 0.200 0.487 0.669
O 0.195 0.013 0.244
O 0.697 0.012 0.065
O 0.698 0.013 0.419
O 0.700 0.502 0.528
O 0.198 0.513 0.351
O 0.197 0.512 0.140
Ba has 8 O at 2.78–2.93 Å; Mg has 4 O at 1.97–2.10 Å; Zn has 4 O at 1.96–2.09 Å; Cd has 5 or 6 O at 2.19–2.45 Å.

The relaxation of BaMgZnCd3O6 on the coarser k-mesh, printed by the script:
step   energy/eV  volume/Å³  force/(eV/Å)  pressure/GPa  cycles
   1  -312.28596    328.062        0.1969         0.839       8
   2  -312.30101    329.917        0.0333        -0.003      18

VASP's OSZICAR for BaMgZnCd3O6, on the final 7×5×1 k-mesh:
       N       E                     dE             d eps       ncg     rms          rms(c)
DAV:   1    -0.312385068701E+03   -0.31239E+03   -0.62556E+00  7056   0.253E+01    0.364E+00
DAV:   2    -0.312318376055E+03    0.66693E-01   -0.56466E-01  7072   0.174E+01    0.128E+00
DAV:   3    -0.312319656438E+03   -0.12804E-02   -0.70114E-02  8000   0.192E+00    0.537E-01
DAV:   4    -0.312319014666E+03    0.64177E-03   -0.73001E-03  8184   0.105E+00    0.189E-01
DAV:   5    -0.312319145367E+03   -0.13070E-03   -0.22799E-03  7936   0.475E-01    0.616E-02
DAV:   6    -0.312319141223E+03    0.41439E-05   -0.21828E-04  7688   0.145E-01    0.326E-02
DAV:   7    -0.312319141502E+03   -0.27918E-06   -0.62309E-05  6480   0.484E-02
   1 F= -.31231914E+03 E0= -.31231914E+03  d E =-.893470E-14

Ba2MgZn2Cd3O8, as DFT relaxed it:
P1; a 5.554, b 6.234, c 14.400, α 89.0, β 89.9, γ 90.0
Ba 0.039 0.368 0.143
Ba 0.055 0.834 0.476
Ba 0.554 0.669 0.653
Ba 0.541 0.131 0.986
Mg 0.047 0.832 0.239
Mg 0.539 0.177 0.755
Zn 0.045 0.327 0.373
Zn 0.534 0.663 0.125
Zn 0.550 0.667 0.890
Zn 0.038 0.836 0.004
Cd 0.543 0.172 0.496
Cd 0.538 0.639 0.351
Cd 0.531 0.129 0.258
Cd 0.038 0.331 0.633
Cd 0.032 0.372 0.872
Cd 0.036 0.864 0.778
O 0.144 0.103 0.288
O 0.201 0.766 0.121
O 0.153 0.240 0.497
O 0.695 0.813 0.229
O 0.690 0.318 0.370
O 0.548 0.347 0.137
O 0.567 0.817 0.482
O 0.146 0.606 0.326
O 0.644 0.395 0.841
O 0.650 0.261 0.633
O 0.704 0.733 0.009
O 0.194 0.688 0.899
O 0.645 0.900 0.802
O 0.189 0.184 0.758
O 0.049 0.153 0.992
O 0.066 0.686 0.647
Ba has 5 or 6 O at 2.58–3.09 Å; Mg has 4 O at 1.92–1.96 Å; Zn has 4 O at 1.93–2.00 Å; Cd has 4 O at 2.15–2.23 Å.

The relaxation of Ba2MgZn2Cd3O8 on the coarser k-mesh, printed by the script:
step   energy/eV  volume/Å³  force/(eV/Å)  pressure/GPa  cycles
   1  -424.76558    497.754        0.1907         0.383      11
   2  -424.78471     498.52        0.0183          0.01      14

VASP's OSZICAR for Ba2MgZn2Cd3O8, on the final 4×4×2 k-mesh:
       N       E                     dE             d eps       ncg     rms          rms(c)
DAV:   1    -0.424858493028E+03   -0.42486E+03   -0.68759E+00 10128   0.154E+01    0.378E+00
DAV:   2    -0.424835911009E+03    0.22582E-01   -0.42128E-01 11456   0.524E+00    0.132E+00
DAV:   3    -0.424830370459E+03    0.55405E-02   -0.71347E-02 11848   0.194E+00    0.697E-01
DAV:   4    -0.424830048276E+03    0.32218E-03   -0.10739E-02 12088   0.130E+00    0.200E-01
DAV:   5    -0.424830203239E+03   -0.15496E-03   -0.26837E-03 11952   0.633E-01    0.913E-02
DAV:   6    -0.424830203662E+03   -0.42323E-06   -0.39536E-04 11656   0.192E-01    0.409E-02
DAV:   7    -0.424830207779E+03   -0.41168E-05   -0.14513E-04 11320   0.145E-01    0.248E-02
DAV:   8    -0.424830198669E+03    0.91099E-05   -0.10104E-05  5608   0.873E-02
   1 F= -.42483020E+03 E0= -.42483020E+03  d E =-.331869E-11

Ba2Mg2ZnCd3O8, as DFT relaxed it:
Pm; a 3.520, b 4.457, c 28.751, α 90.0, β 90.0, γ 90.0
Ba 1b 0.004 0.500 0.159
Ba 1a 0.504 0.000 0.360
Ba 1b 0.503 0.500 0.646
Ba 1a 0.004 0.000 0.849
Mg 1a 0.503 0.000 0.472
Mg 1b 0.003 0.500 0.434
Mg 1a 0.504 0.000 0.086
Mg 1a 0.003 0.000 0.573
Zn 1b 0.004 0.500 0.047
Zn 1b 0.502 0.500 0.535
Cd 1a 0.504 0.000 0.232
Cd 1b 0.004 0.500 0.287
Cd 1a 0.004 0.000 0.978
Cd 1b 0.504 0.500 0.927
Cd 1a 0.003 0.000 0.719
Cd 1b 0.504 0.500 0.774
O 1a 0.004 0.000 0.055
O 1b 0.003 0.500 0.364
O 1b 0.503 0.500 0.466
O 1a 0.504 0.000 0.155
O 1b 0.504 0.500 0.082
O 1a 0.004 0.000 0.283
O 1a 0.003 0.000 0.438
O 1b 0.504 0.500 0.236
O 1a 0.502 0.000 0.541
O 1b 0.504 0.500 0.850
O 1b 0.004 0.500 0.978
O 1a 0.003 0.000 0.642
O 1b 0.002 0.500 0.570
O 1a 0.503 0.000 0.771
O 1a 0.504 0.000 0.927
O 1b 0.003 0.500 0.723
Ba has 8 O at 2.81–2.86 Å; Mg has 5 O at 1.97–2.23 Å; Zn has 5 O at 1.97–2.24 Å; Cd has 5 O at 2.20–2.30 Å.

The relaxation of Ba2Mg2ZnCd3O8 on the coarser k-mesh, printed by the script:
step   energy/eV  volume/Å³  force/(eV/Å)  pressure/GPa  cycles
   1  -421.32613    448.452        0.1877         0.748       8
   2  -421.34674    450.986        0.0209        -0.079      17

VASP's OSZICAR for Ba2Mg2ZnCd3O8, on the final 7×5×1 k-mesh:
       N       E                     dE             d eps       ncg     rms          rms(c)
DAV:   1    -0.421411089703E+03   -0.42141E+03   -0.78173E+00  5808   0.220E+01    0.366E+00
DAV:   2    -0.421361481139E+03    0.49609E-01   -0.55740E-01  6144   0.139E+01    0.153E+00
DAV:   3    -0.421357481360E+03    0.39998E-02   -0.69012E-02  6816   0.196E+00    0.669E-01
DAV:   4    -0.421357120430E+03    0.36093E-03   -0.12191E-02  6968   0.744E-01    0.148E-01
DAV:   5    -0.421357197736E+03   -0.77306E-04   -0.23407E-03  6568   0.478E-01    0.871E-02
DAV:   6    -0.421357198061E+03   -0.32453E-06   -0.32129E-04  6592   0.128E-01    0.358E-02
DAV:   7    -0.421357195598E+03    0.24630E-05   -0.20201E-05  3536   0.707E-02
   1 F= -.42135720E+03 E0= -.42135720E+03  d E =-.662284E-17

ZnO, as DFT relaxed it:
P63mc; a 3.231, b 3.231, c 5.201, α 90.0, β 90.0, γ 120.0
Zn 2b 0.667 0.333 0.500
O 2b 0.667 0.333 0.880
Zn has 4 O at 1.97–1.98 Å.

The relaxation of ZnO on the coarser k-mesh, printed by the script:
step  energy/eV  volume/Å³  force/(eV/Å)  pressure/GPa  cycles
   1  -35.15501     47.151        0.0141        -0.462       9
   2  -35.15548     47.012        0.0008        -0.015      11

VASP's OSZICAR for ZnO, on the final 8×8×5 k-mesh:
       N       E                     dE             d eps       ncg     rms          rms(c)
DAV:   1    -0.352203910836E+02   -0.35220E+02   -0.76944E-01  2976   0.310E+01    0.152E+00
DAV:   2    -0.351567958827E+02    0.63595E-01   -0.28610E-01  2848   0.243E+01    0.200E-01
DAV:   3    -0.351580750986E+02   -0.12792E-02   -0.52860E-03  2896   0.225E+00    0.146E-01
DAV:   4    -0.351578914423E+02    0.18366E-03   -0.57562E-04  3312   0.574E-01    0.425E-02
DAV:   5    -0.351578081302E+02    0.83312E-04   -0.74309E-05  2912   0.190E-01    0.804E-03
DAV:   6    -0.351578059614E+02    0.21689E-05   -0.10452E-05  3248   0.484E-02    0.695E-03
DAV:   7    -0.351578141409E+02   -0.81795E-05   -0.17866E-06  1840   0.248E-02    0.132E-03
DAV:   8    -0.351578125444E+02    0.15965E-05   -0.32413E-07  1744   0.707E-03    0.376E-04
DAV:   9    -0.351578118509E+02    0.69348E-06   -0.70229E-08  1424   0.717E-03
   1 F= -.35157812E+02 E0= -.35157812E+02  d E =-.109738E-28

BaCdO2, as DFT relaxed it:
Pnma; a 6.135, b 3.654, c 11.916, α 90.0, β 90.0, γ 90.0
Ba 4c 0.898 0.250 0.858
Cd 4c 0.407 0.750 0.893
O 4c 0.781 0.250 0.517
O 4c 0.354 0.250 0.249
Ba has 7 O at 2.71–2.85 Å; Cd has 5 O at 2.24–2.42 Å.

The relaxation of BaCdO2 on the coarser k-mesh, printed by the script:
step   energy/eV  volume/Å³  force/(eV/Å)  pressure/GPa  cycles
   1  -268.36683    270.196        0.0395        -1.096       9
   2   -268.3819    267.127        0.0072         0.005      11

VASP's OSZICAR for BaCdO2, on the final 6×4×2 k-mesh:
       N       E                     dE             d eps       ncg     rms          rms(c)
DAV:   1    -0.268787294322E+03   -0.26879E+03   -0.88452E+00  6120   0.227E+01    0.539E+00
DAV:   2    -0.268380947830E+03    0.40635E+00   -0.17534E+00  6384   0.110E+01    0.120E+00
DAV:   3    -0.268386110601E+03   -0.51628E-02   -0.15816E-01  6584   0.244E+00    0.621E-01
DAV:   4    -0.268384530819E+03    0.15798E-02   -0.15956E-02  7360   0.819E-01    0.355E-01
DAV:   5    -0.268384565767E+03   -0.34949E-04   -0.29845E-03  6248   0.356E-01    0.698E-02
DAV:   6    -0.268384590160E+03   -0.24392E-04   -0.35474E-04  7144   0.126E-01    0.457E-02
DAV:   7    -0.268384613874E+03   -0.23714E-04   -0.58131E-05  5784   0.740E-02    0.211E-02
DAV:   8    -0.268384611803E+03    0.20711E-05   -0.17623E-05  4360   0.487E-02
   1 F= -.26838461E+03 E0= -.26838461E+03  d E =-.919062E-11

The lowest states of the two searches for Ba2Mg2Zn2Cd3O9, in the potential:
group  atoms  Å³/atom  meV/atom
Cm        18    13.34       0.0
C2        36    13.02       4.9
P1        36    13.07       7.1
P1        36    13.07       7.5
P1        36    13.06       7.9
P1        36    13.07       8.3
P1        36    13.07       8.8
Cm        18    13.11      14.2
P1        36    13.11      14.6
Cm        18    13.12      16.5
P1        36    13.38      17.8
P1        36    13.40      19.2

The lowest of them:
Cm; a 16.759, b 3.477, c 8.443, α 90.0, β 102.5, γ 90.0
Ba 2a 0.031 0.000 0.841
Ba 2a 0.305 0.500 0.489
Mg 2a 0.211 0.500 0.798
Mg 2a 0.358 0.000 0.852
Zn 2a 0.126 0.000 0.536
Zn 2a 0.478 0.000 0.493
Cd 2a 0.091 0.500 0.218
Cd 2a 0.415 0.500 0.168
Cd 2a 0.238 0.000 0.112
O 2a 0.239 0.000 0.698
O 2a 0.167 0.000 0.326
O 2a 0.163 0.500 0.000
O 2a 0.099 0.500 0.641
O 2a 0.004 0.000 0.405
O 2a 0.477 0.000 0.040
O 2a 0.417 0.000 0.668
O 2a 0.351 0.000 0.286
O 2a 0.328 0.500 0.930
Ba has 8 O at 2.67–2.97 Å; Mg has 5 O at 1.97–2.26 Å; Zn has 4 or 5 O at 1.97–2.15 Å; Cd has 4 or 6 O at 2.14–2.41 Å.

The lowest states of the two searches for BaMgZnCd3O6, in the potential:
group  atoms  Å³/atom  meV/atom
P1        24    13.67       0.0
P1        24    13.68       1.1
P1        24    13.66       5.2
P1        24    14.06       7.2
Pmn21     24    13.66      10.5
P1        24    14.06      11.8
Amm2      12    13.61      20.3
P63       24    15.41      20.9
P31m      24    15.42      20.9
P3c1      24    15.41      20.9
Pmm2      12    12.95      26.6
P3        24    15.06      30.6

The lowest of them:
P1; a 3.456, b 4.563, c 20.802, α 90.0, β 90.0, γ 90.0
Ba 0.198 0.021 0.524
Ba 0.697 0.513 0.245
Mg 0.199 0.533 0.764
Mg 0.700 0.029 0.814
Zn 0.199 0.035 0.676
Zn 0.699 0.534 0.621
Cd 0.198 0.012 0.982
Cd 0.698 0.513 0.913
Cd 0.197 0.013 0.349
Cd 0.198 0.012 0.139
Cd 0.698 0.512 0.066
Cd 0.697 0.514 0.421
O 0.200 0.986 0.769
O 0.699 0.989 0.628
O 0.699 0.010 0.910
O 0.198 0.511 0.984
O 0.700 0.488 0.808
O 0.199 0.486 0.669
O 0.195 0.012 0.244
O 0.698 0.012 0.065
O 0.697 0.013 0.418
O 0.698 0.502 0.526
O 0.197 0.513 0.351
O 0.198 0.512 0.140
Ba has 8 O at 2.77–2.93 Å; Mg has 4 O at 1.97–2.10 Å; Zn has 4 O at 1.96–2.08 Å; Cd has 5 or 6 O at 2.18–2.45 Å.

The lowest states of the two searches for BaMg2Zn2Cd3O8, in the potential:
group  atoms  Å³/atom  meV/atom
P1        32    14.32       0.0
P1        32    14.32       1.0
P1        32    14.36       1.8
P1        32    14.34       2.5
P1        32    14.33       3.5
P1        32    14.33       3.5
Cm        32    12.45      11.0
P1        32    12.11      17.8
Amm2      32    12.43      18.1
P1        32    14.34      18.6
Pm        32    12.09      19.1
P1        32    14.35      20.1

The lowest of them:
P1; a 5.440, b 6.005, c 14.024, α 89.8, β 89.8, γ 89.9
Ba 0.990 0.661 0.231
Ba 0.980 0.152 0.880
Mg 0.994 0.161 0.129
Mg 0.506 0.018 0.502
Mg 0.505 0.503 0.622
Mg 0.006 0.183 0.613
Zn 0.991 0.647 0.995
Zn 0.504 0.484 0.113
Zn 0.003 0.182 0.384
Zn 0.001 0.672 0.737
Cd 0.499 0.984 0.015
Cd 0.504 0.027 0.256
Cd 0.505 0.508 0.384
Cd 0.002 0.693 0.514
Cd 0.503 0.998 0.730
Cd 0.498 0.523 0.870
O 0.354 0.646 0.005
O 0.891 0.937 0.040
O 0.350 0.189 0.129
O 0.849 0.431 0.083
O 0.475 0.658 0.237
O 0.901 0.080 0.258
O 0.369 0.163 0.388
O 0.909 0.497 0.391
O 0.413 0.699 0.512
O 0.869 0.035 0.499
O 0.372 0.196 0.609
O 0.868 0.484 0.633
O 0.368 0.654 0.735
O 0.907 0.985 0.717
O 0.467 0.152 0.874
O 0.897 0.578 0.865
Ba has 5 O at 2.49–2.80 Å; Mg has 4 O at 1.91–2.00 Å; Zn has 4 O at 1.93–2.04 Å; Cd has 4 O at 2.15–2.24 Å.

The lowest states of the two searches for Ba2MgZn2Cd3O8, in the potential:
group  atoms  Å³/atom  meV/atom
P1        32    15.55       0.0
Pc        32    15.57       1.2
P1        32    15.58       1.4
P1        32    15.57       3.8
P1        32    15.56       4.1
Cm        16    13.58       4.5
P1        32    15.57       8.1
Cm        16    13.52      15.0
Cm        16    13.53      15.2
P1        32    13.61      17.4
P1        48    13.56      19.6
P1        32    13.55      20.1

The lowest of them:
P1; a 5.545, b 6.237, c 14.393, α 89.2, β 90.0, γ 90.0
Ba 0.042 0.363 0.144
Ba 0.056 0.833 0.476
Ba 0.555 0.671 0.653
Ba 0.543 0.136 0.985
Mg 0.046 0.829 0.239
Mg 0.540 0.180 0.755
Zn 0.045 0.324 0.374
Zn 0.534 0.665 0.125
Zn 0.548 0.671 0.890
Zn 0.037 0.835 0.004
Cd 0.542 0.171 0.496
Cd 0.537 0.637 0.351
Cd 0.532 0.130 0.258
Cd 0.038 0.333 0.633
Cd 0.032 0.371 0.871
Cd 0.036 0.866 0.778
O 0.146 0.100 0.287
O 0.196 0.759 0.121
O 0.153 0.236 0.497
O 0.692 0.813 0.231
O 0.688 0.318 0.371
O 0.551 0.347 0.138
O 0.568 0.818 0.482
O 0.147 0.604 0.327
O 0.646 0.397 0.841
O 0.650 0.265 0.633
O 0.698 0.741 0.009
O 0.190 0.687 0.897
O 0.646 0.902 0.801
O 0.188 0.185 0.757
O 0.052 0.153 0.992
O 0.067 0.685 0.647
Ba has 5 O at 2.57–2.84 Å; Mg has 4 O at 1.92–1.97 Å; Zn has 4 O at 1.93–2.01 Å; Cd has 4 O at 2.14–2.22 Å.

The lowest states of the two searches for Ba2Mg2ZnCd3O8, in the potential:
group  atoms  Å³/atom  meV/atom
Pmm2      32    14.01       0.0
P1        32    14.01       1.2
Pmm2      32    14.01       2.2
Cm        32    14.03       4.0
Cm        32    14.03       4.2
P-1       32    14.05       4.4
P1        32    14.01       4.8
Cm        32    14.03       5.5
P1        32    14.04       5.6
Cm        32    14.05       6.3
C2/m      32    14.07       7.0
Cm        32    14.03       8.0

The lowest of them:
Pm; a 3.507, b 4.462, c 28.659, α 90.0, β 90.0, γ 90.0
Ba 1b 0.996 0.500 0.159
Ba 1a 0.497 0.000 0.359
Ba 1b 0.497 0.500 0.647
Ba 1a 0.996 0.000 0.849
Mg 1a 0.497 0.000 0.472
Mg 1b 0.997 0.500 0.433
Mg 1a 0.495 0.000 0.086
Mg 1a 0.998 0.000 0.574
Zn 1b 0.995 0.500 0.047
Zn 1b 0.498 0.500 0.535
Cd 1a 0.496 0.000 0.232
Cd 1b 0.996 0.500 0.287
Cd 1a 0.996 0.000 0.977
Cd 1b 0.496 0.500 0.927
Cd 1a 0.996 0.000 0.720
Cd 1b 0.496 0.500 0.774
O 1a 0.995 0.000 0.054
O 1b 0.997 0.500 0.363
O 1b 0.497 0.500 0.466
O 1a 0.495 0.000 0.156
O 1b 0.495 0.500 0.082
O 1a 0.996 0.000 0.283
O 1a 0.997 0.000 0.437
O 1b 0.496 0.500 0.236
O 1a 0.498 0.000 0.541
O 1b 0.496 0.500 0.850
O 1b 0.996 0.500 0.977
O 1a 0.998 0.000 0.643
O 1b 0.997 0.500 0.570
O 1a 0.496 0.000 0.771
O 1a 0.496 0.000 0.927
O 1b 0.996 0.500 0.723
Ba has 8 O at 2.80–2.84 Å; Mg has 5 O at 1.97–2.24 Å; Zn has 5 O at 1.97–2.24 Å; Cd has 5 O at 2.19–2.29 Å.

The lowest states of the two searches for BaMgZn2Cd3O7, in the potential:
group  atoms  Å³/atom  meV/atom
P1        28    13.38       0.0
Cm        28    13.37       4.3
Cm        28    12.77       6.2
Pm        28    13.07       8.8
P1        28    13.38      11.8
Pm        28    13.11      13.1
Cm        42    13.68      18.5
Cm        42    13.68      18.8
Cm        42    13.66      18.8
Cm        42    13.68      19.2
Cm        42    13.69      19.5
P1        42    13.65      19.5

The lowest of them:
P1; a 3.433, b 4.627, c 23.650, α 89.9, β 85.8, γ 90.0
Ba 0.154 0.816 0.345
Ba 0.775 0.328 0.100
Mg 0.488 0.301 0.678
Mg 0.966 0.805 0.721
Zn 0.087 0.801 0.478
Zn 0.611 0.300 0.430
Zn 0.527 0.800 0.598
Zn 0.049 0.302 0.555
Cd 0.230 0.828 0.191
Cd 0.699 0.326 0.255
Cd 0.322 0.829 0.007
Cd 0.854 0.329 0.943
Cd 0.922 0.326 0.808
Cd 0.392 0.829 0.869
O 0.653 0.343 0.347
O 0.230 0.328 0.193
O 0.322 0.329 0.008
O 0.699 0.828 0.252
O 0.608 0.858 0.436
O 0.090 0.363 0.472
O 0.270 0.829 0.099
O 0.923 0.832 0.805
O 0.486 0.862 0.681
O 0.047 0.865 0.559
O 0.968 0.360 0.716
O 0.390 0.329 0.871
O 0.855 0.829 0.942
O 0.529 0.363 0.596
Ba has 8 O at 2.76–2.98 Å; Mg has 4 O at 1.96–2.06 Å; Zn has 4 O at 1.95–2.05 Å; Cd has 5 or 6 O at 2.17–2.44 Å.
